# Thermal expansion and heat capacity: CsRbTlCoCl6, polymorph S1484

The nominal charges in CsRbTlCoCl6 are Cs +1, Rb +1, Tl +1, Co +3 and Cl -1.

Thermal expansion and heat capacity of polymorph S1484, from harmonic phonons in the learned potential
| At 300 K | Value | Error bar | The bar covers |
| --- | --- | --- | --- |
| Volume expansion, first order (10⁻⁶/K) | 130.6 | ±23.0 | supercell, mesh and strain |
| Grüneisen parameter, αBV/Cv | 1.17 | ±0.27 | supercell, mesh and strain |
| Cp (J/(K mol of atoms)) | 25.21 | ±0.78 | supercell, mesh and strain; the expansion's bar |
| Vibrational entropy (J/(K mol of atoms)) | 46.04 | ±0.07 | supercell, mesh and strain |
| Static bulk modulus (GPa) | 11.4 | ±0.4 | supercell, mesh and strain |
| Cp (J/(g K)) | 0.363 | ±0.011 | supercell, mesh and strain; the expansion's bar |
| Debye temperature of the hot limit, from the mean square frequency (K) | 290 | not calculated | nothing |

Linear expansion of S1484 at 300 K, to first order (10⁻⁶/K)
| Run | Along a | Along b | Along c | Least principal value | Middle | Greatest |
| --- | --- | --- | --- | --- | --- | --- |
| Main | 61.0 | 51.6 | 20.3 | 12.1 | 51.6 | 66.9 |
| Repeated with other settings | 72.1 | 64.3 | 24.4 | −17.4 | 64.2 | 106.7 |

Against temperature
| T (K) | Volume expansion, first order (10⁻⁶/K) | Volume expansion, quasi-harmonic over volume (10⁻⁶/K) | Cp, first order (J/(g K)) | Bulk modulus, quasi-harmonic over volume (GPa) |
| --- | --- | --- | --- | --- |
| 100 | 115.8 | none | 0.277 | none |
| 200 | 127.6 | none | 0.340 | none |
| 300 | 130.6 | none | 0.363 | none |
| 400 | 131.7 | none | 0.377 | none |

Sources of the error bar on the first-order volume expansion of S1484, added in quadrature
| Source | Arithmetic | Change (10⁻⁶/K) |
| --- | --- | --- |
| supercell, mesh and strain | 153.59 − 130.59 | 23.00 |

Limits and warnings
No bar covers anharmonicity beyond the quasi-harmonic level or the functional's error.
The two runs' linear values differ by over half of their range, so the anisotropy isn't resolved.
For S1484 the route over volume gave too little to compare with, so the expansion's bar lacks the two theories' difference, which may be its largest part.
As relaxed in the potential, S1484 has only the symmetry P1 within the tolerance used, so tensors' entries that DFT's Cm forbids, and small differences between its equal sites, shouldn't be trusted.
With the force constants interpolated between the supercell's own wave vectors, S1484 has imaginary modes down to 0.14i THz, which are left out of any sum that meets them. At q = (−1/4, −1/12, −1/12) in the conventional cell's reciprocal axes, interpolation gives 0.14i THz, and a supercell that holds that wave vector gives 0.22 THz. So that mode is an artefact of the interpolation.
The potential has no spins, so magnetic order, its heat capacity and its coupling to the lattice are left out.
In S1484 84% of the rms force at 300 K isn't harmonic, so its values at that temperature and above are rough.
For Rb in S1484 76% of the rms force isn't harmonic at 100 K, so that element's motion is rough from there.
No separate long-range electric term is added to the phonons, so the splitting of longitudinal from transverse optical modes is missing at Γ and rough near it.
Values above room temperature assume that the phase survives.

Wall time and hardware
The relaxation and the phonons at rest, under strain and at each volume, with their tests, in the learned potential, for S1484 (20 atoms in the cell): 7 s on one H100 and 20 CPU cores, both shared with up to five other calculations.


